# Phonons of S1 in DFT: CsNa5O3

Calculated with VASP (r²SCAN+rVV10) and phonopy.

## The displacements

| Run | Atom | Displacement (Å) | Energy above the undisplaced cell (meV) | Restoring force over displacement (eV/Å²) | Electronic steps |
| --- | --- | --- | --- | --- | --- |
| 1 | O 1 | −0.0074 −0.0037 −0.0182 | 1.62 | 6.187 | 14 |
| 2 | O 11 | −0.0074 −0.0037 −0.0182 | 1.63 | 4.037 | 14 |
| 3 | O 16 | −0.0074 −0.0037 −0.0182 | 1.48 | 6.176 | 14 |
| 4 | Na 31 | −0.0074 −0.0037 −0.0182 | 1.58 | 4.396 | 15 |
| 5 | Na 31 | −0.0089 0.0179 0.0000 | 1.46 | 4.227 | 14 |
| 6 | Na 41 | −0.0074 −0.0037 −0.0182 | 1.46 | 4.743 | 15 |
| 7 | Na 56 | −0.0074 −0.0037 −0.0182 | 1.29 | 4.641 | 14 |
| 8 | Na 56 | −0.0089 0.0179 0.0000 | 1.49 | 4.859 | 15 |
| 9 | Cs 81 | −0.0074 −0.0037 −0.0182 | 1.48 | 3.370 | 14 |
| 10 | O 1 | 0.0074 0.0037 0.0182 | 1.74 | 6.178 | 14 |
| 11 | O 11 | 0.0074 0.0037 0.0182 | 0.90 | 4.164 | 14 |
| 12 | O 16 | 0.0074 0.0037 0.0182 | 1.88 | 6.169 | 15 |
| 13 | Na 31 | 0.0074 0.0037 0.0182 | 1.34 | 4.836 | 14 |
| 14 | Na 41 | 0.0074 0.0037 0.0182 | 1.47 | 4.529 | 14 |
| 15 | Na 56 | 0.0074 0.0037 0.0182 | 1.32 | 4.359 | 14 |
| 16 | Cs 81 | 0.0074 0.0037 0.0182 | 0.78 | 3.408 | 14 |
| 17 | Na 31 | 0.0089 −0.0179 0.0000 | 1.46 | 4.225 | 14 |
| 18 | Na 56 | 0.0089 −0.0179 0.0000 | 1.49 | 4.858 | 14 |

## The run that the report quotes

```
DAV:   8    -0.722789971415E+03    0.14960E-03   -0.59786E-04  4232   0.119E-01    0.294E-02
DAV:   9    -0.722789977951E+03   -0.65351E-05   -0.64290E-05  4400   0.978E-02    0.152E-02
DAV:  10    -0.722789928613E+03    0.49337E-04   -0.81374E-05  4568   0.335E-02    0.103E-02
DAV:  11    -0.722789925369E+03    0.32441E-05   -0.33295E-05  3632   0.213E-02    0.409E-03
DAV:  12    -0.722789919354E+03    0.60147E-05   -0.16124E-06  1928   0.595E-03    0.213E-03
DAV:  13    -0.722789924022E+03   -0.46675E-05   -0.10727E-06  1800   0.414E-03    0.775E-04
DAV:  14    -0.722789925244E+03   -0.12220E-05   -0.51546E-07  1776   0.286E-03
   1 F= -.72278993E+03 E0= -.72278993E+03  d E =-.104081E-21
```

```
  FREE ENERGIE OF THE ION-ELECTRON SYSTEM (eV)
  ---------------------------------------------------
  free  energy   TOTEN  =      -722.78992524 eV

  energy  without entropy=     -722.78992524  energy(sigma->0) =     -722.78992524
 POSITION                                       TOTAL-FORCE (eV/Angst)
 -----------------------------------------------------------------------------------
     -7.76105     -1.94212     -1.38281         0.045249      0.022402      0.109677
     -3.87681     -1.93840     -1.36462        -0.005619     -0.000422      0.004299
     -3.87681      5.81521     -1.36462         0.000738     -0.001804      0.004290
     -7.75362      1.93840     -1.36462         0.000999     -0.001818      0.004315
     -3.87681      1.93840     -1.36462        -0.005706     -0.000565      0.004337
     -9.69202      3.87681    -17.61931        -0.004634      0.006138     -0.000885
     -5.81521      3.87681    -17.61931        -0.000612     -0.000512      0.004885
     -1.93840      3.87681    -17.61931         0.006110     -0.003152      0.001526
     -5.81522     -0.00000    -17.61931        -0.006349     -0.007101     -0.002709
     -1.93841     -0.00000    -17.61931         0.003386      0.003557      0.003348
     -7.75362     -1.93840     -6.77497         0.000594      0.000072      0.010421
     -3.87681     -1.93840     -6.77497        -0.000061     -0.000448      0.011715
     -3.87681      5.81521     -6.77497        -0.000350     -0.000255      0.011366
     -7.75362      1.93840     -6.77497         0.000632      0.000436      0.011874
     -3.87681      1.93840     -6.77497        -0.000804      0.000126      0.011543
     -9.69202      3.87681     -4.09616         0.005967     -0.003295     -0.012434
     -5.81521      3.87681     -4.09616        -0.000606     -0.000497     -0.009038
     -1.93840      3.87681     -4.09616        -0.004501      0.006332     -0.014911
     -5.81522     -0.00000     -4.09616         0.003087      0.003468     -0.010630
     -1.93841     -0.00000     -4.09616        -0.006097     -0.007096     -0.016750
     -7.75362     -1.93840    -14.88777         0.000552      0.000074      0.007297
     -3.87681     -1.93840    -14.88777        -0.000705      0.000231      0.008014
     -3.87681      5.81521    -14.88777         0.000329      0.000411      0.008213
     -7.75362      1.93840    -14.88777        -0.000061     -0.000191      0.007867
     -3.87681      1.93840    -14.88777        -0.000173     -0.000587      0.008120
     -9.69202      3.87681    -12.20897        -0.000128     -0.000126     -0.016412
     -5.81521      3.87681    -12.20897         0.000087     -0.000112     -0.016206
     -1.93840      3.87681    -12.20897         0.000047     -0.000045     -0.016361
     -5.81522     -0.00000    -12.20897        -0.000234      0.000063     -0.016445
     -1.93841     -0.00000    -12.20897         0.000109      0.000197     -0.016371
     -5.81522     -1.93840     -2.72997        -0.003202     -0.002016     -0.004444
     -5.81521      5.81522     -2.72997         0.001338      0.002346      0.006238
     -9.69202      1.93841     -2.72997        -0.000933     -0.000391      0.005524
     -5.81522      1.93840     -2.72997         0.000676     -0.000163      0.006194
     -1.93840      1.93840     -2.72997        -0.009155     -0.001922     -0.007146
      0.00000      0.00000    -16.25397        -0.000688     -0.001309     -0.005979
     -7.75362      3.87681    -16.25397         0.000900      0.000018     -0.007532
     -3.87681      3.87681    -16.25397        -0.000576     -0.000023     -0.008007
     -7.75362      0.00000    -16.25397        -0.000571      0.001066     -0.005265
     -3.87681      0.00000    -16.25397         0.000739      0.000035     -0.007385
     -5.81522     -1.93840      0.00000        -0.007076     -0.002092     -0.014218
     -5.81521      5.81522      0.00000         0.000588     -0.000268     -0.002239
     -9.69202      1.93841      0.00000        -0.000896     -0.000497     -0.002835
     -5.81522      1.93840      0.00000         0.001273      0.002222     -0.002216
     -1.93840      1.93840      0.00000        -0.003309     -0.002077     -0.012791
      0.00000      0.00000      0.00000        -0.004409     -0.000588     -0.013306
     -7.75362      3.87681      0.00000         0.001939     -0.000787     -0.001696
     -3.87681      3.87681      0.00000        -0.000578     -0.000148     -0.002706
     -7.75362      0.00000      0.00000        -0.004397     -0.004585     -0.013847
     -3.87681      0.00000      0.00000         0.002377      0.001658     -0.002906
      0.00000      0.00000     -2.72997        -0.004477     -0.006016     -0.006342
     -7.75362      3.87681     -2.72997        -0.000588     -0.000201      0.005761
     -3.87681      3.87681     -2.72997         0.001931     -0.000875      0.006669
     -7.75362      0.00000     -2.72997        -0.004428     -0.000292     -0.005120
     -3.87681      0.00000     -2.72997         0.002437      0.001574      0.005576
     -5.81522     -1.93840     -5.44152        -0.001202     -0.000230     -0.001400
     -5.81521      5.81522     -5.44152         0.000062      0.000998     -0.002697
     -9.69202      1.93841     -5.44152        -0.000169     -0.000230     -0.002384
     -5.81522      1.93840     -5.44152         0.000113     -0.000474     -0.003003
     -1.93840      1.93840     -5.44152         0.001200     -0.000342      0.000173
      0.00000      0.00000     -5.44152        -0.000546      0.001195     -0.000180
     -7.75362      3.87681     -5.44152        -0.000562      0.000054     -0.003094
     -3.87681      3.87681     -5.44152         0.000871      0.000075     -0.002630
     -7.75362      0.00000     -5.44152        -0.000654     -0.001244     -0.001005
     -3.87681      0.00000     -5.44152         0.000676      0.000117     -0.002402
     -5.81522     -1.93840    -16.25397         0.001172     -0.000281     -0.004849
     -5.81521      5.81522    -16.25397         0.000191     -0.000395     -0.007906
     -9.69202      1.93841    -16.25397        -0.000209     -0.000167     -0.007428
     -5.81522      1.93840    -16.25397         0.000122      0.001100     -0.007631
     -1.93840      1.93840    -16.25397        -0.001173     -0.000143     -0.006355
     -5.81522     -1.93840    -13.54242         0.000098     -0.000039      0.004930
     -5.81521      5.81522    -13.54242         0.000026     -0.000060      0.004538
     -9.69202      1.93841    -13.54242        -0.000048     -0.000092      0.004805
     -5.81522      1.93840    -13.54242         0.000042      0.000029      0.004705
     -1.93840      1.93840    -13.54242        -0.000090     -0.000077      0.004710
      0.00000      0.00000    -13.54242        -0.000018     -0.000087      0.004756
     -7.75362      3.87681    -13.54242         0.000056      0.000037      0.004634
     -3.87681      3.87681    -13.54242        -0.000044      0.000027      0.004592
     -7.75362      0.00000    -13.54242        -0.000046      0.000125      0.004882
     -3.87681      0.00000    -13.54242         0.000050      0.000041      0.004814
     -9.69202      3.87681     -8.09285        -0.000186      0.000083      0.017614
     -5.81521      3.87681     -8.09285         0.000039      0.000083      0.017324
     -1.93840      3.87681     -8.09285         0.000057     -0.000106      0.017786
     -5.81522     -0.00000     -8.09285        -0.000003     -0.000152      0.017519
     -1.93841     -0.00000     -8.09285         0.000090      0.000087      0.017873
     -7.75362     -1.93840    -10.89108        -0.000059     -0.000027     -0.015241
     -3.87681     -1.93840    -10.89108        -0.000005     -0.000014     -0.015364
     -3.87681      5.81521    -10.89108         0.000001     -0.000007     -0.015335
     -7.75362      1.93840    -10.89108        -0.000033     -0.000042     -0.015340
     -3.87681      1.93840    -10.89108         0.000019      0.000009     -0.015346
 -----------------------------------------------------------------------------------
    total drift:                                0.000751      0.000747      0.001787
```

## Frequencies at the wave vectors that the supercell holds, in THz

(0.400, 0.200, 0.000): 1.39 1.51 1.98 2.05 2.46 2.63 3.81 4.04 4.15 4.22 4.33 4.33 4.37 4.76 5.00 5.37 5.43 5.58 5.82 5.89 6.00 6.13 6.44 6.45 6.83 7.04 7.07 7.24 7.37 7.73 7.73 7.84 7.86 7.96 8.19 8.33 8.46 8.63 8.81 8.83 9.10 9.17 9.30 9.36 9.42 9.46 9.82 9.98 10.52 10.56 11.08 11.39 11.93 12.34

Further known sources of error: the phonons' missing dipole–dipole term.
